# A search for hops corrected by DFT for S3: Nb5Ag3Cl28

Its self-consistent runs
| Program | Functional | Cutoff (eV) | Cell | Å³/atom | k-points | Energy (eV) | Pressure (GPa) | Largest force (eV/Å) |
| --- | --- | --- | --- | --- | --- | --- | --- | --- |
| VASP | r2scan+rvv10 (charge -1) | 600 | Ag5Nb10Cl56 | 26.018 | 1 | −773.14498 | 0.652 | 0.2013 |
| VASP | r2scan+rvv10 (charge -1) | 600 | Ag5Nb10Cl56 | 26.018 | 1 | −773.17702 | 0.623 | 0.0386 |
| VASP | r2scan+rvv10 (charge -1) | 600 | Ag5Nb10Cl56 | 26.018 | 1 | −773.11562 | 0.664 | 0.3073 |
| VASP | r2scan+rvv10 (charge -1) | 600 | Ag5Nb10Cl56 | 26.018 | 1 | −773.14625 | 0.660 | 0.0368 |
| VASP | r2scan+rvv10 (charge -1) | 600 | Ag5Nb10Cl56 | 26.018 | 1 | −772.99139 | 0.723 | 0.2895 |
| VASP | r2scan+rvv10 (charge -1) | 600 | Ag5Nb10Cl56 | 26.018 | 1 | −773.02738 | 0.706 | 0.0336 |
| VASP | r2scan+rvv10 (charge -1) | 600 | Ag5Nb10Cl56 | 26.018 | 1 | −772.74800 | 0.802 | 0.2953 |
| VASP | r2scan+rvv10 (charge -1) | 600 | Ag5Nb10Cl56 | 26.018 | 1 | −772.78961 | 0.753 | 0.0440 |
| VASP | r2scan+rvv10 (charge -1) | 600 | Ag5Nb10Cl56 | 26.018 | 1 | −772.77422 | 0.727 | 0.2768 |
| VASP | r2scan+rvv10 (charge -1) | 600 | Ag5Nb10Cl56 | 26.018 | 1 | −772.81922 | 0.722 | 0.0422 |
| VASP | r2scan+rvv10 (charge -1) | 600 | Ag5Nb10Cl56 | 26.018 | 1 | −772.72521 | 0.777 | 0.2383 |
| VASP | r2scan+rvv10 (charge -1) | 600 | Ag5Nb10Cl56 | 26.018 | 1 | −772.75298 | 0.745 | 0.0506 |
| VASP | r2scan+rvv10 (charge -1) | 600 | Ag5Nb10Cl56 | 26.018 | 1 | −772.64761 | 0.848 | 0.3211 |
| VASP | r2scan+rvv10 (charge -1) | 600 | Ag5Nb10Cl56 | 26.018 | 1 | −772.68589 | 0.788 | 0.0386 |
| VASP | r2scan+rvv10 (charge -1) | 600 | Ag5Nb10Cl56 | 26.018 | 1 | −772.64274 | 0.834 | 0.2843 |
| VASP | r2scan+rvv10 (charge -1) | 600 | Ag5Nb10Cl56 | 26.018 | 1 | −772.68232 | 0.790 | 0.0378 |
